# A shear to the peak of the stress for F1-1: Na4Tl2Zn12Ag3Hg3Au36

Its self-consistent runs, the preliminary ones and those for corrections included. Energies and band edges depend on the program, functional, cutoff and k-points
| Program | Functional | Cutoff (eV) | Cell | Å³/atom | k-points | Energy (eV) | Pressure (GPa) | Largest force (eV/Å) |
| --- | --- | --- | --- | --- | --- | --- | --- | --- |
| Our DFT code | r2scan+rvv10 | 500 | Na4Ag3Au36Hg3Zn12Tl2 | 17.063 | 23 | −606824.85295 | −0.003 | 0.0017 |
| Our DFT code | r2scan+rvv10 | 500 | Na4Ag3Au36Hg3Zn12Tl2 | 17.063 | 50 | −606824.85988 | 0.019 | 0.0213 |
| Our DFT code | r2scan+rvv10 | 500 | Na4Ag3Au36Hg3Zn12Tl2 | 17.063 | 42 | −606824.83398 | 0.025 | 0.0023 |
| Our DFT code | r2scan+rvv10 | 500 | Na4Ag3Au36Hg3Zn12Tl2 | 17.233 | 42 | −606824.79165 | −1.040 | 0.0008 |
| Our DFT code | r2scan+rvv10 | 500 | Na4Ag3Au36Hg3Zn12Tl2 | 17.233 | 42 | −606824.78789 | −1.064 | 0.0005 |
| Our DFT code | r2scan+rvv10 | 500 | Na4Ag3Au36Hg3Zn12Tl2 | 17.233 | 42 | −606824.79756 | −1.034 | 0.0005 |
| Our DFT code | r2scan+rvv10 | 500 | Na4Ag3Au36Hg3Zn12Tl2 | 17.063 | 42 | −606824.82585 | 0.035 | 0.0006 |
| Our DFT code | r2scan+rvv10 | 500 | Na4Ag3Au36Hg3Zn12Tl2 | 17.063 | 42 | −606824.82695 | 0.088 | 0.0005 |
| Our DFT code | r2scan+rvv10 | 500 | Na4Ag3Au36Hg3Zn12Tl2 | 17.068 | 42 | −606824.83428 | 0.000 | 0.0005 |
| Our DFT code | r2scan+rvv10 | 500 | Na4Ag3Au36Hg3Zn12Tl2 | 17.068 | 42 | −606824.83434 | 0.002 | 0.0011 |
| Our DFT code | r2scan+rvv10 | 500 | Na4Ag3Au36Hg3Zn12Tl2 | 17.084 | 42 | −606824.59256 | 0.208 | 0.0013 |
| Our DFT code | r2scan+rvv10 | 500 | Na4Ag3Au36Hg3Zn12Tl2 | 17.114 | 42 | −606824.59634 | 0.032 | 0.0014 |
| Our DFT code | r2scan+rvv10 | 500 | Na4Ag3Au36Hg3Zn12Tl2 | 17.120 | 42 | −606824.59663 | −0.012 | 0.0003 |
| Our DFT code | r2scan+rvv10 | 500 | Na4Ag3Au36Hg3Zn12Tl2 | 17.183 | 42 | −606824.00039 | 0.580 | 0.0014 |
| Our DFT code | r2scan+rvv10 | 500 | Na4Ag3Au36Hg3Zn12Tl2 | 17.274 | 42 | −606824.01444 | 0.119 | 0.0004 |
| Our DFT code | r2scan+rvv10 | 500 | Na4Ag3Au36Hg3Zn12Tl2 | 17.302 | 42 | −606824.01901 | −0.016 | 0.0009 |
| Our DFT code | r2scan+rvv10 | 500 | Na4Ag3Au36Hg3Zn12Tl2 | 17.315 | 42 | −606824.02095 | −0.042 | 0.0007 |
| Our DFT code | r2scan+rvv10 | 500 | Na4Ag3Au36Hg3Zn12Tl2 | 17.316 | 42 | −606824.02128 | −0.010 | 0.0007 |
| Our DFT code | r2scan+rvv10 | 500 | Na4Ag3Au36Hg3Zn12Tl2 | 17.314 | 42 | −606824.02110 | 0.002 | 0.0011 |
| Our DFT code | r2scan+rvv10 | 500 | Na4Ag3Au36Hg3Zn12Tl2 | 17.493 | 42 | −606823.83028 | −0.174 | 0.0007 |
| Our DFT code | r2scan+rvv10 | 500 | Na4Ag3Au36Hg3Zn12Tl2 | 17.525 | 42 | −606823.83547 | −0.200 | 0.0005 |
| Our DFT code | r2scan+rvv10 | 500 | Na4Ag3Au36Hg3Zn12Tl2 | 17.484 | 42 | −606823.85609 | 0.005 | 0.0013 |
| Our DFT code | r2scan+rvv10 | 500 | Na4Ag3Au36Hg3Zn12Tl2 | 17.485 | 42 | −606823.85659 | −0.003 | 0.0005 |
| Our DFT code | r2scan+rvv10 | 500 | Na4Ag3Au36Hg3Zn12Tl2 | 17.485 | 42 | −606823.85654 | −0.002 | 0.0013 |
